# A search for the first reaction for F1-1: CoRe6Au

Its self-consistent runs, the preliminary ones and those for corrections included. Energies and band edges depend on the cutoff and k-points, and different programs and functionals share no zero
| Program | Functional | Cutoff (eV) | Cell | Å³/atom | k-points | Energy (eV) | Pressure (GPa) | Largest force (eV/Å) |
| --- | --- | --- | --- | --- | --- | --- | --- | --- |
| VASP | r2scan+rvv10 (spin) | 500 | Co2Re6 | 13.645 | 12 | −350.87484 |  | 0.1345 |
| VASP | r2scan+rvv10 (spin) | 600 | Co2Re6 | 13.424 | 12 | −351.04934 | −0.099 | 0.0003 |
| VASP | r2scan+rvv10 | 500 | Co2Re6 | 13.424 | 35 | −350.93971 |  | 0.0407 |
| VASP | r2scan+rvv10 (spin) | 500 | Co2Re6 | 13.424 | 35 | −350.93971 |  | 0.0325 |
| VASP | r2scan+rvv10 (spin) | 500 | Co2Re6 | 13.424 | 35 | −350.93977 |  | 0.0294 |
| VASP | r2scan+rvv10 (spin) | 500 | Co2Re6 | 13.424 | 35 | −350.93970 |  | 0.0362 |
| VASP | r2scan+rvv10 (spin) | 500 | Co4Re12 | 13.424 | 46 | −701.87862 |  | 0.0332 |
| VASP | r2scan+rvv10 (spin) | 600 | Co2Re6 | 13.424 | 50 | −351.08145 | −0.298 | 0.0202 |
| VASP | r2scan+rvv10 (spin) | 600 | Co2Re6 | 13.424 | 50 | −351.08145 | −0.238 | 0.0220 |
| VASP | r2scan+rvv10 (spin) | 500 | Al10O16 | 9.125 | 8 | −240.58110 |  | 0.3450 |
| VASP | r2scan+rvv10 (spin) | 600 | Al10O16 | 9.067 | 8 | −240.60409 | 0.069 | 0.0064 |
| VASP | r2scan+rvv10 | 500 | Al10O16 | 9.067 | 10 | −240.20850 |  | 0.4607 |
| VASP | r2scan+rvv10 (spin) | 500 | Al10O16 | 9.067 | 10 | −240.61186 |  | 0.0063 |
| VASP | r2scan+rvv10 (spin) | 500 | Al10O16 | 9.067 | 10 | −240.59540 |  | 0.0713 |
| VASP | r2scan+rvv10 (spin) | 500 | Al10O16 | 9.067 | 18 | −240.40103 |  | 0.2469 |
| VASP | r2scan+rvv10 (spin) | 600 | Al10O16 | 9.067 | 24 | −240.60616 | 0.078 | 0.0062 |
| VASP | r2scan+rvv10 (spin) | 500 | Al4O6 | 8.514 | 13 | −95.09788 |  | 0.0294 |
| VASP | r2scan+rvv10 | 600 | Al4O6 | 8.441 | 10 | −95.10422 | 0.030 | 0.0027 |
| VASP | r2scan+rvv10 | 600 | Al4O6 | 8.441 | 32 | −95.10554 | 0.064 | 0.0028 |
| VASP | r2scan+rvv10 (spin) | 500 | Al4O6 | 9.364 | 20 | −94.79500 |  | 0.0631 |
| VASP | r2scan+rvv10 | 600 | Al4O6 | 9.300 | 13 | −94.79479 | 0.026 | 0.0050 |
| VASP | r2scan+rvv10 | 600 | Al4O6 | 9.300 | 69 | −94.79680 | 0.010 | 0.0049 |
| VASP | r2scan+rvv10 (spin) | 500 | Al16O24 | 8.998 | 8 | −379.15759 |  | 0.0680 |
| VASP | r2scan+rvv10 | 600 | Al16O24 | 8.921 | 6 | −379.18509 | −0.019 | 0.0153 |
| VASP | r2scan+rvv10 | 600 | Al16O24 | 8.921 | 18 | −379.18873 | 0.033 | 0.0154 |
| VASP | r2scan+rvv10 (spin) | 500 | Al1Co1 | 11.205 | 19 | −21.62048 |  | 0.0000 |
| VASP | r2scan+rvv10 (spin) | 600 | Al1Co1 | 11.154 | 44 | −21.65245 | −0.347 | 0.0000 |
| VASP | r2scan+rvv10 (spin) | 600 | Al1Co1 | 11.154 | 44 | −21.65240 | −0.035 | 0.0000 |
| VASP | r2scan+rvv10 | 500 | Al1Co1 | 11.154 | 85 | −21.61866 |  | 0.0000 |
| VASP | r2scan+rvv10 (spin) | 500 | Al1Co1 | 11.154 | 85 | −21.61949 |  | 0.0000 |
| VASP | r2scan+rvv10 (spin) | 600 | Al1Co1 | 11.154 | 182 | −21.65355 | 0.061 | 0.0000 |
| VASP | r2scan+rvv10 (spin) | 500 | Al4Au16 | 17.278 | 4 | −821.42872 |  | 0.0763 |
| VASP | r2scan+rvv10 | 600 | Al4Au16 | 16.737 | 4 | −821.67109 | −0.060 | 0.0049 |
| VASP | r2scan+rvv10 (spin) | 500 | Al4Au16 | 16.737 | 11 | −821.60946 |  | 0.0236 |
| VASP | r2scan+rvv10 | 500 | Al4Au16 | 16.737 | 11 | −821.60944 |  | 0.0227 |
| VASP | r2scan+rvv10 | 600 | Al4Au16 | 16.737 | 15 | −821.67154 | 0.092 | 0.0347 |
